# Phonons of FeCuO2 in DFT: FeCuNiO3

Calculated with VASP (r²SCAN+rVV10) and phonopy.

## The displacements

| Run | Atom | Displacement (Å) | Energy above the undisplaced cell (meV) | Restoring force over displacement (eV/Å²) | Electronic steps |
| --- | --- | --- | --- | --- | --- |
| 1 | Fe 1 | −0.0000 0.0167 0.0110 | 2.52 | 13.548 | 31 |
| 2 | Fe 1 | −0.0173 −0.0100 0.0000 | 3.01 | 15.729 | 40 |
| 3 | Cu 21 | −0.0000 0.0167 0.0110 | 1.89 | 10.074 | 30 |
| 4 | Cu 21 | −0.0173 −0.0100 0.0000 | 0.22 | 2.061 | 31 |
| 5 | O 41 | −0.0000 0.0167 0.0110 | 2.57 | 12.878 | 28 |
| 6 | O 41 | −0.0173 −0.0100 0.0000 | 1.69 | 9.079 | 29 |
| 7 | O 41 | 0.0000 −0.0167 −0.0110 | 2.40 | 13.467 | 31 |
| 8 | O 41 | 0.0173 0.0100 0.0000 | 1.74 | 9.444 | 26 |
| 9 | Fe 1 | 0.0000 −0.0167 −0.0110 | 2.54 | 13.435 | 33 |
| 10 | Fe 1 | 0.0173 0.0100 0.0000 | 3.01 | 15.728 | 40 |
| 11 | Cu 21 | 0.0000 −0.0167 −0.0110 | 1.89 | 10.077 | 30 |
| 12 | Cu 21 | 0.0173 0.0100 0.0000 | 0.22 | 2.060 | 30 |

## The run that the report quotes

```
DAV:  24    -0.845590278998E+03    0.81905E-04   -0.43435E-05 25128   0.567E-02    0.529E-02
DAV:  25    -0.845590354927E+03   -0.75929E-04   -0.97100E-06 15816   0.288E-02    0.131E-02
DAV:  26    -0.845590347980E+03    0.69468E-05   -0.32606E-06 11072   0.198E-02    0.105E-02
DAV:  27    -0.845590373411E+03   -0.25431E-04   -0.27089E-06 10920   0.204E-02    0.855E-03
DAV:  28    -0.845590361588E+03    0.11824E-04   -0.20040E-06 10808   0.137E-02    0.557E-03
DAV:  29    -0.845590369835E+03   -0.82476E-05   -0.15949E-06 10808   0.134E-02    0.358E-03
DAV:  30    -0.845590372162E+03   -0.23270E-05   -0.11645E-06 10640   0.109E-02
   1 F= -.84559037E+03 E0= -.84559037E+03  d E =-.314278E-10  mag=   100.0002
```

```
  FREE ENERGIE OF THE ION-ELECTRON SYSTEM (eV)
  ---------------------------------------------------
  free  energy   TOTEN  =      -845.59037216 eV

  energy  without entropy=     -845.59037216  energy(sigma->0) =     -845.59037216
 POSITION                                       TOTAL-FORCE (eV/Angst)
 -----------------------------------------------------------------------------------
     -7.51256      2.60243     -1.82019        -0.000100      0.002606     -0.014315
    -10.51759      2.60243     -1.82019         0.000822      0.000677     -0.011441
    -13.52261      2.60243     -1.82019         0.000493     -0.000394     -0.011641
     -7.51257      7.80728     -1.82019        -0.000054     -0.000505     -0.011159
    -10.51759      7.80728     -1.82019         0.000306     -0.000487     -0.011491
     -6.01005      3.46990      3.91746         0.000965      0.000282     -0.010958
     -6.01005     -0.00000     -1.82019        -0.000350      0.000223     -0.010658
     -9.01508     -0.00000     -1.82019         0.000240     -0.000156     -0.010435
    -12.02010     -0.00000     -1.82019         0.000073      0.000017     -0.011013
     -6.01005      5.20486     -1.82019        -0.000165     -0.000498     -0.011879
     -9.01508      5.20486     -1.82019         0.000598     -0.000892     -0.012470
    -12.02010      5.20486     -1.82019         0.000150      0.000039     -0.011288
     -4.50754      6.07233      3.91746        -0.000077      0.000124     -0.010746
     -7.51256      6.07233      3.91746         0.001027      0.001830     -0.011588
    -10.51759     -2.60243     -1.82019        -0.001079      0.002135     -0.011363
     -4.50754      2.60243     -1.82019        -0.000235      0.000495     -0.011083
     -9.01508      3.46990      3.91746         0.000170      0.016208      0.122242
     -3.00503      8.67476      3.91746        -0.000833      0.000408     -0.010488
    -15.02513      5.20486     -1.82019        -0.000701      0.000127     -0.009791
     -1.50251      6.07233      3.91746         0.001160      0.000229     -0.009896
     -7.51256      4.33738     -3.91746        -0.000368      0.013545      0.152851
    -10.51759      4.33738     -3.91746         0.000975      0.000010      0.011797
     -6.01005      0.00000      1.82019        -0.000049     -0.000066      0.010709
     -9.01507      0.00000      1.82019        -0.000017     -0.000772      0.010847
     -3.00502      5.20486      1.82019         0.000103     -0.000332      0.010896
     -6.01005      5.20486      1.82019         0.000346      0.000423      0.010560
     -6.01005     10.40971      1.82019        -0.001064      0.001696      0.010789
     -9.01507      1.73495     -3.91746         0.000706      0.002100      0.011068
    -12.02010      1.73495     -3.91746        -0.000376     -0.000005      0.010940
    -15.02512      1.73495     -3.91746         0.001006      0.000022      0.012805
     -1.50251      2.60243      1.82019        -0.001171      0.000373      0.012525
     -4.50754      2.60243      1.82019         0.000134     -0.000416      0.010820
     -4.50754      7.80728      1.82019        -0.000123     -0.000169      0.011534
     -7.51256      7.80728      1.82019        -0.000177      0.000135      0.011591
    -10.51759      7.80728      1.82019        -0.000324     -0.000230      0.011550
    -13.52261     -0.86748     -3.91746        -0.001107      0.000427      0.012104
     -9.01507      5.20486      1.82019        -0.000093      0.002362      0.008451
    -12.02010      5.20486      1.82019        -0.000669      0.000836      0.010921
     -7.51256      2.60243      1.82019         0.000339     -0.000743      0.010357
    -10.51759      2.60243      1.82019        -0.000449     -0.000709      0.009985
     -6.01005      3.46990     -2.86883         0.006180     -0.003238      0.005337
     -9.01508      3.46990     -2.86883        -0.007330     -0.005213      0.005442
    -12.02010      3.46990     -2.86883         0.000794     -0.002106      0.000384
    -15.02513      3.46990     -2.86883        -0.000509      0.002723      0.001547
     -1.50251      4.33738      2.86883         0.000304      0.001300      0.001556
     -4.50754      4.33738      2.86883        -0.001674      0.001841      0.000384
     -4.50754      9.54224      2.86883         0.000039      0.000479     -0.000369
     -7.51256      0.86748     -2.86883         0.000450     -0.001259     -0.000998
    -10.51759      0.86748     -2.86883        -0.000963      0.002001     -0.000504
    -13.52261      0.86748     -2.86883         0.001290      0.000366      0.000500
     -7.51256      6.07233     -2.86883         0.001038      0.007084      0.010693
    -10.51759      6.07233     -2.86883        -0.001681      0.001002      0.000810
     -3.00503      6.93981      2.86883         0.001218      0.000495      0.000567
     -6.01005      6.93981      2.86883         0.001318     -0.001990     -0.000502
     -9.01508      6.93981      2.86883        -0.000379      0.000029     -0.001072
    -12.02010     -1.73495     -2.86883         0.000856     -0.000862     -0.000482
     -7.51256      4.33738      2.86883        -0.007627     -0.005395      0.005535
    -10.51759      4.33738      2.86883         0.008878     -0.007287      0.005426
     -6.01005      1.73495      2.86883        -0.001031     -0.000216      0.000736
     -9.01507      1.73495      2.86883        -0.001174      0.011407      0.010651
     -0.00000      0.01668      0.01103        -0.000096     -0.034141     -0.313619
     -3.00503      0.00000     -0.00000         0.000023      0.000425     -0.000991
     -6.01005      0.00000     -0.00000         0.000017      0.000137      0.000053
     -9.01507     -0.00000      0.00000         0.000050      0.000349     -0.000019
     -3.00503      5.20486     -0.00000        -0.000106      0.000157      0.000063
     -6.01005      5.20486      0.00000        -0.000002      0.000167      0.000249
     -6.01005     10.40971     -0.00000         0.002128     -0.003028     -0.000821
     -9.01508     10.40971     -0.00000        -0.002036     -0.002825     -0.000865
     -4.50754     -2.60243      0.00000         0.000467      0.000101     -0.000115
     -7.51256     -2.60243     -0.00000        -0.001955     -0.002785     -0.000846
     -1.50251      2.60243     -0.00000         0.001929     -0.002623     -0.000863
     -4.50754      2.60243      0.00000        -0.000177      0.000025      0.000051
     -4.50754      7.80728      0.00000        -0.000022      0.000076      0.000084
     -7.51256      7.80728     -0.00000        -0.000063      0.000567     -0.000073
    -10.51759      7.80728     -0.00000         0.000128     -0.000134      0.000090
    -13.52261      7.80728     -0.00000         0.000082      0.000508     -0.001025
     -9.01508      5.20486      0.00000        -0.000027      0.000218      0.000554
    -12.02010      5.20486     -0.00000        -0.000289      0.000226      0.000012
     -7.51256      2.60243     -0.00000        -0.000030      0.000284      0.000526
    -10.51759      2.60243      0.00000        -0.000053      0.000181      0.000279
 -----------------------------------------------------------------------------------
    total drift:                               -0.000038      0.000080     -0.000835
```

## Frequencies at the wave vectors that the supercell holds, in THz

(0.400, 0.200, 0.000): 1.85 2.71 3.68 6.00 7.06 10.28 10.98 12.14 12.80 14.66 18.33 20.12

(0.300, 0.400, −0.500): 2.02 2.58 3.70 5.88 8.06 9.79 11.29 12.26 12.49 14.75 18.39 20.05

(−0.450, 0.400, −0.250): 2.03 2.87 4.29 5.11 6.22 10.14 10.63 11.52 12.73 14.68 18.31 20.33

(0.500, 0.000, 0.500): 2.20 2.85 3.88 5.05 6.40 10.56 10.61 11.14 12.63 15.04 19.04 19.62

(0.150, 0.200, −0.250): 2.29 2.65 3.04 5.05 7.63 8.38 10.46 11.00 12.05 15.09 18.99 19.95

(−0.250, 0.000, −0.250): 2.40 2.83 4.00 5.35 6.18 8.66 9.48 11.22 11.93 14.04 17.96 21.21

(0.200, −0.400, 0.000): 2.52 2.54 3.03 5.44 7.57 8.75 10.95 10.99 12.25 15.10 19.28 19.54

(−0.100, 0.200, 0.500): 2.71 2.96 3.15 4.52 6.82 7.78 9.46 10.84 11.49 12.83 18.23 21.61

Further known sources of error: the electrons' incomplete convergence.
